# Local structure and the atoms' vibrations: Ga2Sb5F21, polymorph S114

The nominal charges in Ga2Sb5F21 are Ga +3, Sb +3 and F -1.

Local structure and the atoms' vibrations of polymorph S114: near contacts, from the learned potential's harmonic phonons
| Pair | Contacts in the primitive cell | Mean length (Å) | Static variance (Å²) | Thermal σ² at 20 K (Å²) | At 300 K | Range of lengths (Å) | Range of σ² at 300 K |
| --- | --- | --- | --- | --- | --- | --- | --- |
| Ga–F | 24 | 1.881 | 0.0007 | 0.0025 | 0.0035 | 1.798 to 1.926 | 0.0025 to 0.0042 |
| Sb–F | 39 | 2.022 | 0.0133 | 0.0025 | 0.0043 | 1.892 to 2.249 | 0.0019 to 0.0131 |

The atoms' vibrations in S114, where β is the reduced partition function ratio for a nominal isotope one unit heavier than the element's mean mass
| Element | Kinetic energy at 300 K (meV) | Mean force constant (N/m) | 1000 ln β per mass unit at 300 K | At 600 K |
| --- | --- | --- | --- | --- |
| F | 46.93 | 134 | 15.77 | 4.20 |
| Ga | 45.27 | 384 | 3.55 | 0.93 |
| Sb | 42.14 | 354 | 1.06 | 0.28 |

Limits and warnings
The motion is harmonic, so the peaks are symmetric. These values have no error bar of their own.
With the force constants interpolated between the supercell's own wave vectors, S114 has imaginary modes down to 0.47i THz, which are left out of any sum that meets them. At q = (0, −1/12, −1/3) in the conventional cell's reciprocal axes, interpolation gives 0.47i THz, and a supercell that holds that wave vector gives 0.20 THz. So that mode is an artefact of the interpolation. False softness tends to overstate the atoms' thermal motion, and makes other values that hang on the lowest modes less sure.
In S114 43% of the rms force at 300 K isn't harmonic, so its values at that temperature and above are rough.
No separate long-range electric term is added to the phonons, so the splitting of longitudinal from transverse optical modes is missing at Γ and rough near it.

Wall time and hardware
The phonons, the pair distributions and the neutron spectra together, in the learned potential, for S114 (56 atoms in the cell): 99 s on one H100 and 20 CPU cores, both shared with up to five other calculations.
